# Local structure and the atoms' vibrations: Be6Si2SeCl24, polymorph S10

The nominal charges in Be6Si2SeCl24 are Be +2, Si +4, Se +4 and Cl -1.

Local structure and the atoms' vibrations of polymorph S10: near contacts, from the learned potential's harmonic phonons
| Pair | Contacts in the primitive cell | Mean length (Å) | Static variance (Å²) | Thermal σ² at 20 K (Å²) | At 300 K | Range of lengths (Å) | Range of σ² at 300 K |
| --- | --- | --- | --- | --- | --- | --- | --- |
| Be–Cl | 24 | 2.024 | 0.0000 | 0.0045 | 0.0055 | 2.017 to 2.039 | 0.0054 to 0.0059 |
| Si–Cl | 8 | 2.013 | 0.0000 | 0.0018 | 0.0021 | 2.005 to 2.027 | 0.0020 to 0.0022 |
| Se–Cl | 4 | 2.232 | 0.0106 | 0.0020 | 0.0032 | 2.125 to 2.344 | 0.0022 to 0.0042 |

The atoms' vibrations in S10, where β is the reduced partition function ratio for a nominal isotope one unit heavier than the element's mean mass
| Element | Kinetic energy at 300 K (meV) | Mean force constant (N/m) | 1000 ln β per mass unit at 300 K | At 600 K |
| --- | --- | --- | --- | --- |
| Be | 57.93 | 154 | 73.98 | 20.20 |
| Si | 55.98 | 435 | 22.87 | 6.27 |
| Cl | 42.59 | 114 | 4.04 | 1.06 |
| Se | 42.88 | 270 | 1.99 | 0.51 |

Limits and warnings
The motion is harmonic, so the peaks are symmetric. These values have no error bar of their own.
With the force constants interpolated between the supercell's own wave vectors, S10 has imaginary modes down to 0.10i THz, which are left out of any sum that meets them. At q = (−1/28, 1/14, 1/14) in the conventional cell's reciprocal axes, interpolation gives 0.10i THz, and a supercell that holds that wave vector gives 0.15 THz. So that mode is an artefact of the interpolation.
In S10 57% of the rms force at 600 K isn't harmonic, so its values at that temperature and above are rough.
For Cl in S10 46% of the rms force isn't harmonic at 300 K, so that element's motion is rough from there.
No separate long-range electric term is added to the phonons, so the splitting of longitudinal from transverse optical modes is missing at Γ and rough near it.

Wall time and hardware
The phonons, the pair distributions and the neutron spectra together, in the learned potential, for S10 (33 atoms in the cell): 36 s on one H100 and 20 CPU cores, both shared with up to five other calculations.
